# Tests for magnetic moments: Ba4Ti3Si3

Ba4Ti3Si3 is treated as an alloy, with no charges.

Our DFT code, spin-polarised r²SCAN, polymorph S1, seeded moments: parallel (some lines and columns)
Crystal: 20 atoms, lattice volume = 689.423 Å³
Starting moments: Σ|m| = 6 μB on 6 of 20 sites
SCF iter   1: F=-66490.450184 eV  dr2=1.04e2  M=3.899 μB ∫|m|=4.211 μB
SCF iter   2: F=-66494.825040 eV  dr2=9.56e1  M=4.359 μB ∫|m|=4.876 μB
SCF iter  25: F=-66584.196361 eV  dr2=2.34e-2  M=7.401 μB ∫|m|=10.565 μB
SCF iter  49: F=-66584.224575 eV  dr2=1.37e-7  M=7.805 μB ∫|m|=10.523 μB
SCF converged after 49 iterations
Magnetization: 7.8051 μB (91.9025 up, 84.0975 down)
Absolute magnetization: 10.5344 μB (∫|ρ↑−ρ↓|, with the PAW one-centre terms)
E sigma→0 (E₀):  -66584.195588 eV

Our DFT code, spin-polarised r²SCAN, polymorph S3, seeded moments: parallel (some lines and columns)
Crystal: 20 atoms, lattice volume = 701.433 Å³
Starting moments: Σ|m| = 6 μB on 6 of 20 sites
SCF iter   1: F=-66513.112314 eV  dr2=8.09e1  M=3.605 μB ∫|m|=3.899 μB
SCF iter   2: F=-66518.024325 eV  dr2=7.25e1  M=4.167 μB ∫|m|=4.487 μB
SCF iter  16: F=-66584.149197 eV  dr2=6.40e-2  M=5.890 μB ∫|m|=9.660 μB
SCF iter  31: F=-66584.280737 eV  dr2=1.03e-8  M=7.129 μB ∫|m|=10.865 μB
SCF converged after 31 iterations
Magnetization: 7.1289 μB (91.5645 up, 84.4355 down)
Absolute magnetization: 10.8770 μB (∫|ρ↑−ρ↓|, with the PAW one-centre terms)
E sigma→0 (E₀):  -66584.263563 eV

Our DFT code, spin-polarised r²SCAN, polymorph S5, seeded moments: parallel (some lines and columns)
Crystal: 40 atoms, lattice volume = 1370.453 Å³
Starting moments: Σ|m| = 12 μB on 12 of 40 sites
SCF iter   1: F=-132488.799643 eV  dr2=6.99e2  M=7.184 μB ∫|m|=7.966 μB
SCF iter   2: F=-132778.241173 eV  dr2=4.03e2  M=7.945 μB ∫|m|=8.958 μB
SCF iter  18: F=-133167.963974 eV  dr2=7.80e-3  M=13.752 μB ∫|m|=19.824 μB
SCF iter  35: F=-133167.977158 eV  dr2=1.04e-7  M=14.047 μB ∫|m|=19.788 μB
SCF converged after 35 iterations
Magnetization: 14.0470 μB (183.0235 up, 168.9765 down)
Absolute magnetization: 19.8113 μB (∫|ρ↑−ρ↓|, with the PAW one-centre terms)
E sigma→0 (E₀):  -133167.916298 eV
